# The study of a defect in HSE06 for S2: ErAs3O9

Its self-consistent runs, the preliminary ones and those for corrections included. Energies and band edges depend on the cutoff and k-points, and different programs and functionals share no zero. A gap that is reported also takes in k-points off these meshes
| Program | Functional | Cutoff (eV) | Cell | Å³/atom | k-points | Energy (eV) | Band edges on its mesh (eV) | Pressure (GPa) | Largest force (eV/Å) |
| --- | --- | --- | --- | --- | --- | --- | --- | --- | --- |
| VASP | r2scan (4f in the core) | 600 | Er2As6O18 | 11.323 | 10 | −312.20342 |  | 1.268 | 0.0420 |
| VASP | r2scan (4f in the core) | 600 | Er2As6O18 | 11.323 | 27 | −312.20391 |  | 1.291 | 0.0402 |
| VASP | r2scan (4f in the core) | 600 | Er2As6O18 | 11.323 | 27 | −312.20390 |  | 1.280 | 0.0462 |
| VASP | r2scan (4f in the core) | 600 | Er2As6O18 | 11.323 | 27 | −312.20390 |  | 1.279 | 0.0463 |
| Our DFT code | hse06 (4f in the core) | 500 | Er2As6O18 | 11.323 | 10 | −49066.36290 | 6.6102 12.2569 |  |  |
| VASP | r2scan (4f in the core) | 600 | Er2As6O18 | 11.323 | 14 | −312.20368 |  | 1.289 | 0.0402 |
| VASP | r2scan (4f in the core) | 420 | Er2As6O18 | 11.323 | 14 | −312.12483 |  | −1.896 | 0.0735 |
| VASP | r2scan+rvv10 (4f in the core) | 420 | Er2As6O18 | 11.323 | 14 | −307.93987 |  | −2.938 | 0.0787 |
| VASP | hse06 (4f in the core) | 420 | Er2As6O18 | 11.323 | 3 | −215.55748 |  |  |  |
| Our DFT code | hse06 (4f in the core) | 500 | Er2As6O18 | 11.323 | 3 | −49066.36007 | 6.6103 12.2583 |  |  |
| Our DFT code | pbesol (4f in the core) | 500 | Er2As6O18 | 11.323 | 10 | −55579.88611 | 7.6793 11.1558 | 2.673 | 0.2644 |
| Our DFT code | pbesol (4f in the core) | 500 | Er2As6O18 | 11.323 | 27 | −55579.88629 | 7.6793 11.1558 | 2.673 | 0.2644 |
| Our DFT code | pbesol (4f in the core) | 500 | Er2As6O18 | 11.323 | 27 | −55579.88629 | 7.6793 11.1558 |  |  |
| Our DFT code | pbesol (4f in the core) | 500 | Er2As6O18 | 11.323 | 19 | −55579.88615 | 7.6793 11.1558 |  |  |

Its other runs
| Program | Run | Functional | Cutoff or basis | Atoms | k-mesh | Charge | Energy (eV) | Levels round the gap (eV) |
| --- | --- | --- | --- | --- | --- | --- | --- | --- |
| VASP | supercell | pbesol | 300 eV | 78 | one point |  | −537.17247 | 2.752 2.773 6.552 6.883 |
| VASP | supercell | pbesol | 300 eV | 78 | one point | -1 | −522.27401 | 2.715 2.736 6.388 6.840 |
| VASP | supercell | pbesol | 300 eV | 78 | one point | +1 | −527.52087 | 2.524 2.529 2.536 6.341 |
| VASP | supercell | pbesol | 300 eV | 78 | one point | +1 | −527.51944 | 2.524 2.529 2.535 6.340 |
| VASP | supercell | pbesol | 300 eV | 78 | one point | +1 | −526.62443 | 2.758 2.792 5.555 6.167 |
| VASP | supercell | pbesol | 300 eV | 78 | one point | -1 | −522.27364 | 2.712 2.737 6.386 6.841 |
| VASP | supercell | pbesol | 300 eV | 78 | one point |  | −524.97765 | 2.565 2.576 6.352 6.831; 2.662 2.667 2.678 6.369 |
| VASP | supercell | pbesol | 300 eV | 78 | one point |  | −524.97694 | 2.571 2.588 6.353 6.832; 2.668 2.673 2.685 6.370 |
| VASP | supercell | pbesol | 300 eV | 78 | one point |  | −524.97738 | 2.565 2.578 6.353 6.833; 2.663 2.668 2.679 6.370 |
| VASP | supercell | r2scan+rvv10 | 420 eV | 78 | one point |  | −923.77906 | 2.026 2.036 6.615 6.956 |
| VASP | supercell | r2scan+rvv10 | 420 eV | 78 | one point | -1 | −898.93113 | 1.985 2.004 6.453 6.922 |
| VASP | supercell | r2scan+rvv10 | 420 eV | 78 | one point | +1 | −902.26268 | 2.034 2.072 5.597 6.261 |
| VASP | supercell distorted for a carrier | pbesol | 300 eV | 78 | one point | -1 | −521.43729 | 3.170 3.780 6.375 6.767 |
| VASP | supercell distorted for a carrier | pbesol | 300 eV | 78 | one point | -1 | −521.46748 | 3.073 3.508 6.371 6.742 |
| VASP | supercell distorted for a carrier | pbesol | 300 eV | 78 | one point | -1 | −521.42524 | 3.168 3.789 6.369 6.767 |
| VASP | supercell distorted for a carrier | r2scan+rvv10 | 420 eV | 78 | one point | -1 | −898.04077 | 2.603 3.143 6.424 6.827 |
| VASP | supercell | pbesol | 300 eV | 78 | one point | -1 | −522.27099 | 2.713 2.732 6.385 6.845 |
| VASP | supercell | pbesol | 300 eV | 78 | one point |  | −537.17122 | 2.753 2.772 6.552 6.882 |
| VASP | supercell | hse06 | 420 eV | 78 | one point | +1 | −635.70813 | 1.177 1.213 6.186 6.839 |
| VASP | supercell | hse06 | 420 eV | 78 | one point |  | −647.12588 | 1.170 1.179 7.051 7.403 |
| VASP | supercell | hse06 | 420 eV | 78 | one point | -1 | −632.23669 | 1.117 1.140 6.865 7.359 |
| VASP | supercell | hse06 | 420 eV | 78 | one point |  | −633.74317 | 1.130 1.156 6.824 7.345; 1.141 1.165 2.605 6.846 |
